# Powder patterns and thermal motion: Li20Zr2Ti, polymorph S6

DFT here is VASP in r²SCAN+rVV10.

Li20Zr2Ti is treated as an alloy, with no charges.

Conventional cell of polymorph S6 at 300 K, from DFT's static cell and the learned potential's expansion by zero-point and thermal motion together
| Space group | a (Å) | b | c | α (°) | β | γ |
| --- | --- | --- | --- | --- | --- | --- |
| P1 | 3.128 | 3.128 | 57.792 | 90.0 | 90.0 | 60.0 |

Its highest X-ray peaks from 2θ = 3.1° to 70°, simulated for a wavelength of 1.5406 Å and lines 0.12° wide, each given by the reflection that adds the most at its top, and how far the learned potential's own cell would shift that
| h k l | d (Å) | 2θ (°) | Peak's height (highest = 100) | Shift in 2θ (°) |
| --- | --- | --- | --- | --- |
| 0 0 3 | 19.264 | 4.58 | 100 | −0.03 |
| 0 0 4 | 14.448 | 6.11 | 35 | −0.03 |
| 0 0 5 | 11.558 | 7.64 | 11 | −0.04 |
| 0 1 −1 | 2.707 | 33.06 | 9 | 0.42 |
| 1 0 −11 | 2.408 | 37.31 | 10 | 0.32 |
| 1 0 12 | 2.362 | 38.07 | 9 | 0.31 |

Mean square displacements in S6 at 300 K, in the learned potential (Å²)
| Li | Ti | Zr |
| --- | --- | --- |
| 0.0378 | 0.0147 | 0.0116 |

Limits and warnings
Texture, absorption, anomalous scattering and diffuse scattering are left out.
In S6 40% of the rms force at 600 K isn't harmonic, so its values at that temperature and above are rough.
